# The study of a defect in HSE06 for F1-1: NaTi3Al3Br4Cl18

Its self-consistent runs, the preliminary ones and those for corrections included. Energies and band edges depend on the cutoff and k-points, and different programs and functionals share no zero. A gap that is reported also takes in k-points off these meshes
| Program | Functional | Cutoff (eV) | Cell | Å³/atom | k-points | Energy (eV) | Band edges on its mesh (eV) | Pressure (GPa) | Largest force (eV/Å) |
| --- | --- | --- | --- | --- | --- | --- | --- | --- | --- |
| Our DFT code | r2scan+rvv10 | 500 | Na2Al6Ti6Br8Cl36 | 30.002 | 6 | −82653.13394 | 0.3053 3.1090 | 0.071 | 0.0363 |
| Our DFT code | r2scan+rvv10 | 500 | Na2Al6Ti6Br8Cl36 | 30.013 | 6 | −82653.13606 | 0.3072 3.1008 | 0.000 | 0.0010 |
| Our DFT code | r2scan+rvv10 | 500 | Na2Al6Ti6Br8Cl36 | 30.013 | 14 | −82653.13609 | 0.3076 3.1005 | 0.000 | 0.0010 |
| Our DFT code | r2scan (the frozen core as stored) | 500 | Na2Al6Ti6Br8Cl36 | 30.013 | 6 | −82696.36515 | 0.3092 3.0985 | 0.480 | 0.0704 |
| Our DFT code | r2scan (the frozen core as stored) | 500 | Na2Al6Ti6Br8Cl36 | 30.013 | 14 | −82696.36518 | 0.3096 3.0983 | 0.480 | 0.0704 |
| Our DFT code | r2scan (the frozen core as stored) | 500 | Na2Al6Ti6Br8Cl36 | 30.013 | 14 | −82696.36518 | 0.3096 3.0983 |  |  |
| Our DFT code | hse06 (the frozen core as stored) | 500 | Na2Al6Ti6Br8Cl36 | 30.013 | 3 | −82451.19779 | −0.1180 3.5705 |  |  |
| Our DFT code | r2scan (the frozen core as stored) | 500 | Na2Al6Ti6Br8Cl36 | 30.013 | 8 | −82696.36517 | 0.3096 3.0983 | 0.480 | 0.0704 |
| VASP | r2scan | 330 | Na2Al6Ti6Br8Cl36 | 30.013 | 8 | −548.67535 |  | 0.419 | 0.0759 |
| VASP | r2scan+rvv10 | 330 | Na2Al6Ti6Br8Cl36 | 30.013 | 8 | −535.95203 |  | −0.084 | 0.0370 |
| Our DFT code | r2scan | 500 | Na2Al6Ti6Br8Cl36 | 30.013 | 6 | −82696.41506 | 0.3153 3.1057 | 0.535 | 0.0386 |
| Our DFT code | r2scan | 500 | Na2Al6Ti6Br8Cl36 | 30.013 | 14 | −82696.41510 | 0.3158 3.1056 | 0.534 | 0.0386 |
| Our DFT code | r2scan | 500 | Na2Al6Ti6Br8Cl36 | 30.013 | 6 | −82696.41506 | 0.3153 3.1057 |  |  |
| Our DFT code | r2scan | 500 | Na2Al6Ti6Br8Cl36 | 30.013 | 7 | −82696.41507 | 0.3153 3.1058 |  |  |
